# Charges and bonding: Rb3Li2Tl2Ag2Sb9O27, polymorph S3

Calculated with VASP (r²SCAN+rVV10, r²SCAN and HSE06).

The nominal charges in Rb3Li2Tl2Ag2Sb9O27 are Rb +1, Li +1, Tl +1, Ag +1, Sb +5 and O -2.

Charges and bonding of Rb3Li2Tl2Ag2Sb9O27 in polymorph S3
Structure: S3 (P1), 45 atoms
Method: Bader basins of the density in r²SCAN with rVV10, by critic2

Bader charges (e) and basin volumes (Å³), as each element's mean (± is the change with lighter settings and to HSE06, and at least 0.01)
Rb: +0.88 ± 0.01, nominal charge +1, volume 26.0
Li: +0.88 ± 0.01, nominal charge +1, volume 3.0
Tl: +0.76 ± 0.03, nominal charge +1, volume 26.6, sites from +0.72 to +0.80
Ag: +0.68 ± 0.02, nominal charge +1, volume 19.8
Sb: +3.01 ± 0.01, nominal charge +5, volume 9.3, sites from +3.00 to +3.03
O: -1.27 ± 0.01, nominal charge -2, volume 14.4, sites from -1.38 to -1.24
Nominal charges are assumed with the formula, for every polymorph alike, and need not be this structure's oxidation states

Hirshfeld charges (e), as each element's mean
Rb +0.31, Li +0.14, Tl +0.37, Ag +0.34, Sb +0.68, O -0.33

Least density on the line between neighbours (e/Å³), as a mean, with their mean distance and the ELF there
Sb–O: 0.81 at 2.00 Å, ELF 0.39
Tl–O: 0.31 at 2.49 Å, ELF 0.12
Ag–O: 0.24 at 2.50 Å, ELF 0.08
Li–O: 0.23 at 1.91 Å, ELF 0.02
Ag–Ag: 0.15 at 2.97 Å, ELF 0.08
Tl–Ag: 0.14 at 3.11 Å, ELF 0.11
Rb–O: 0.10 at 2.97 Å, ELF 0.03
Li–Tl: 0.07 at 2.79 Å, ELF 0.02

Range of the smooth density's electrostatic energy at the nuclei, among each element's sites (eV; not core levels: no exchange, correlation or one-centre terms)
Rb 0.23, Li 0.17, Tl 0.94, Ag 0.03, Sb 0.31, O 0.76

Wall time and hardware
Rough PBE steps, only to start the orbitals (for the charges), in VASP at 600 eV, 45 atoms of S3 (P1), 8 k-points, 240 bands: 515 s on 16 CPU cores (AMD EPYC)
r²SCAN+rVV10, self-consistent (for the charges), in VASP at 600 eV, 45 atoms of S3 (P1), 8 k-points, 240 bands: 1148 s on 16 CPU cores (AMD EPYC)
r²SCAN+rVV10, ELF of converged orbitals (for the charges), in VASP at 600 eV, 45 atoms of S3 (P1), 8 k-points, 240 bands: 14 s on 16 CPU cores (AMD EPYC)
Rough PBE steps, only to start the orbitals (for the charges' error bars; the 3 starts that it took to settle the electrons), in VASP at 500 eV, 45 atoms of S3 (P1), 8 k-points, 240 bands: 1949 s on 16 CPU cores (AMD EPYC)
r²SCAN, self-consistent (for the charges' error bars; the 4 passes that it took to settle the electrons), in VASP at 500 eV, 45 atoms of S3 (P1), 8 k-points, 240 bands: 3887 s on 16 CPU cores (AMD EPYC)
HSE06, self-consistent from converged r²SCAN orbitals (for the charges' error bars), in VASP at 500 eV, 45 atoms of S3 (P1), 8 k-points, 216 bands: 12491 s on 16 CPU cores (AMD EPYC)
Bader basins in critic2, 45 atoms of S3 (P1), grid 144×160×180: 14.0 s with 16 CPU threads (AMD EPYC)
Hirshfeld charges in critic2, 45 atoms of S3 (P1), grid 144×160×180: 41.4 s with 16 CPU threads (AMD EPYC)
